# A search for the easiest hydrolysis for F1-1: Mg5Sn4O2F14

Its self-consistent runs, the preliminary ones and those for corrections included. Energies and band edges depend on the cutoff and k-points, and different programs and functionals share no zero
| Program | Functional | Cutoff (eV) | Cell | Å³/atom | k-points | Energy (eV) | Pressure (GPa) | Largest force (eV/Å) |
| --- | --- | --- | --- | --- | --- | --- | --- | --- |
| VASP | r2scan+rvv10 (spin) | 500 | Mg2F4 | 10.788 | 20 | −42.61829 |  | 0.0567 |
| VASP | r2scan+rvv10 | 600 | Mg2F4 | 10.663 | 16 | −42.62235 | −0.072 | 0.0026 |
| VASP | r2scan+rvv10 | 600 | Mg2F4 | 10.663 | 63 | −42.62247 | −0.071 | 0.0030 |
| VASP | r2scan+rvv10 (spin) | 500 | Sn8F16 | 18.086 | 6 | −297.78426 |  | 0.1090 |
| VASP | r2scan+rvv10 | 600 | Sn8F16 | 16.643 | 6 | −297.94441 | 0.045 | 0.0163 |
| VASP | r2scan+rvv10 | 600 | Sn8F16 | 16.643 | 20 | −297.94744 | 0.075 | 0.0169 |
| VASP | r2scan+rvv10 (spin) | 500 | Sn2O4 | 12.091 | 15 | −83.33456 |  | 0.0493 |
| VASP | r2scan+rvv10 | 600 | Sn2O4 | 12.034 | 12 | −83.33603 | −0.226 | 0.0032 |
| VASP | r2scan+rvv10 | 600 | Sn2O4 | 12.034 | 42 | −83.34061 | −0.148 | 0.0051 |
| VASP | r2scan+rvv10 | 600 | O1H2 | 650.000 | 1 | −15.06425 | −0.002 | 0.0013 |
| VASP | r2scan+rvv10 | 600 | O1H2 | 650.000 | 1 | −15.06427 | −0.002 | 0.0012 |
| VASP | r2scan+rvv10 | 600 | F1H1 | 975.000 | 1 | −9.02222 | 0.001 | 0.0004 |
| VASP | r2scan+rvv10 (spin) | 500 | Mg2F4 | 10.794 | 15 | −42.63151 |  | 0.0286 |
| VASP | r2scan+rvv10 | 600 | Mg2F4 | 10.663 | 12 | −42.62252 | −0.068 | 0.0003 |
| VASP | r2scan+rvv10 | 600 | Mg2F4 | 10.663 | 42 | −42.62253 | −0.066 | 0.0005 |
| VASP | r2scan+rvv10 (spin) | 500 | Sn12O24 | 12.013 | 6 | −499.65001 |  | 0.0407 |
| VASP | r2scan+rvv10 | 600 | Sn12O24 | 11.934 | 6 | −499.66321 | 0.078 | 0.0116 |
| VASP | r2scan+rvv10 | 600 | Sn12O24 | 11.934 | 18 | −499.67825 | 0.047 | 0.0098 |
| VASP | r2scan+rvv10 (spin) | 500 | Sn16O4F24 | 19.535 | 4 | −578.66340 |  | 0.0851 |
| VASP | r2scan+rvv10 | 600 | Sn16O4F24 | 18.435 | 4 | −578.75719 | −0.009 | 0.0161 |
| VASP | r2scan+rvv10 | 600 | Sn16O4F24 | 18.435 | 12 | −578.76104 | −0.007 | 0.0170 |
